# Excerpts of the magnetic runs: La4Pr3Mo4O24 (part 2 of 2)

These runs are our DFT code's, and start from VASP's structure. Unless another functional is named they are based on r²SCAN, with a Hubbard U where the polymorph has one.

The nominal charges in La4Pr3Mo4O24 are La +3, Pr +4, Mo +6 and O -2.

That rival above the lowest order, polymorph S111. It is the closest among the orders that fit one supercell with the lowest, kept their moments before the hybrid and differ from it in the fitted pairs' alignments. The hybrid's difference is rounded to a hundredth of a meV
functional  meV a primitive cell
r²SCAN+U    0.068
HSE06       0.010

Classical Monte Carlo on the fitted couplings, without anisotropy, polymorph S111. Those that aren't determined keep the damped fit's own values. The order parameter m is the root of the spins' share in their strongest wavevector, and the other columns are the largest cell's. χ is from the net moment's mean square with nothing subtracted, so in a cell with a net moment it grows with the cell
T (K)  m, 432 spins  m, 1152 spins  m, 3456 spins  C (k_B a spin)  χ (μB/T a spin)  net moment / saturation  wavevector
9.97   0.702         0.653          0.556          0.90            12.6             0.221                    0 0 0.375
12.3   0.676         0.641          0.481          1.03            32.8             0.400                    0 0 0.375
16.4   0.629         0.595          0.491          1.04            6.84             0.206                    0 0 0.25
20.2   0.710         0.523          0.485          0.78            16.1             0.351                    0 0 0.25
26.8   0.564         0.505          0.456          0.98            4.45             0.211                    0 0 0.125
35.6   0.515         0.404          0.331          1.19            2.39             0.176                    0 0 0.5
47.3   0.413         0.317          0.212          1.13            0.544            0.094                    0 0 0.375
58.5   0.326         0.221          0.146          1.23            0.208            0.064                    0 0 0.25
77     0.252         0.170          0.107          1.10            0.0736           0.044                    0 0 0.25

Peaks in that Monte Carlo, polymorph S111
spins  peak of m's variance (K)  maximum of smoothed C (K)  its height (k_B a spin)
432    7.62                      47.3                       1.17
1152   12.98                     44                         1.26
3456   32.14                     33.2                       1.33
peak of m's variance for 8 sets of couplings drawn from the fit's errors, each cooled through half as many temperatures, 432 spins (K): 17.4, 11.39, 25.48, 21.67, 20.26, 11.27, 12.01, 26.78
their standard deviation (K): 6.28
m at the lowest temperature (2 K), from the smallest cell to the largest: 0.714, 0.707, 0.819
the largest cell's strongest wavevector at the 34 temperatures below the peak: 0 0 0.125 at 21; 0 0 0.375 at 7; 0 0 0.25 at 3; 0 0 0 at 2; others at 1
its highest m there: 0.862

The lowest order after its own relaxation in r²SCAN+U+D4, polymorph S111
state                         atoms  volume (Å³ an atom)  space group  E (eV)        gap (eV)  moments (μB)
lowest order (stopped short)  35     13.777               P1           -79460.96932  0.085     O |m| 0.00 to 0.22 Pr +1.91,+1.78,+1.71



Our DFT code, the run with spin–orbit coupling, polymorph S111. Fully relativistic potentials give this energy a zero of its own.
  R²SCAN+U gives a shell that isn't half full too little orbital moment, in an f shell by several times, so its orbital and total
  moments here are unreliable
Magnetization: |M| = 0.9914 μB,  M = (+0.9913, -0.0110, +0.0007) μB
E sigma→0 (E₀):  -79332.346765 eV
--- Hubbard shell moments (per corrected site; Tr N in electrons; μ in μ_B) ---
  shell 0 (Pr): Tr N=2.1721  μ_S=(-1.9608, +0.0003, -0.0000)  μ_L=(+0.4253, -0.0013, +0.0010)  μ=(-1.5354, -0.0010, +0.0009)
  shell 1 (Pr): Tr N=2.1466  μ_S=(+1.8670, -0.0017, +0.0013)  μ_L=(-0.4189, +0.0230, -0.0079)  μ=(+1.4482, +0.0213, -0.0065)
  shell 2 (Pr): Tr N=2.0735  μ_S=(+1.7802, -0.0009, +0.0002)  μ_L=(-0.3550, +0.0030, -0.0106)  μ=(+1.4251, +0.0021, -0.0103)

On the structure relaxed in HSE06+D4, polymorph S111 (35 atoms, P1, 13.692 Å³ an atom). The gaps are between the points of a coarse k-mesh, and so are upper limits
method and order        E (eV)        gap (eV)  net moment (μB)  moments (μB)
HSE06+D4, lowest order  -79318.49799  2.343     5.0              Pr +1.92,+1.89,+1.06

The lowest order's own cell after that relaxation, and its moments over 0.3 μB, polymorph S111
a =   7.0157   0.0083   0.0036  (Å; length 7.016)
b =   0.0296   7.2053   0.0100  (Å; length 7.205)
c =   0.4441   3.3133   9.4846  (Å; length 10.056)
element  fractional position   moment (μB)
Pr       0.7389 0.8711 0.7535  +1.92
Pr       0.2130 0.6388 0.6580  +1.89
Pr       0.7238 0.3828 0.7526  +1.06

Starting structure, polymorph S126 (state S196), from a relaxation in r²SCAN+rVV10 that didn't meet its tolerances
atoms  volume (Å³ an atom)
35     14.026

Our DFT code, linear response in r²SCAN+U, polymorph S126, in a first state, with U in = Pr 4.0 eV, cell repeated 2×1×1
Crystal: 70 atoms, lattice volume = 981.855 Å³
The response gave no U.

Mean energy of the shell's filled levels (eV), polymorph S126, and the U at which r²SCAN+U meets HSE06: U in + (HSE06 − at U in) / (at U in + 1 − at U in)
element  measured from                      HSE06  at U in  at U in + 1  U (eV)
Pr       the mean of the filled O p levels  2.083  1.377    1.06         1.78

Our DFT code, linear response in r²SCAN+U, polymorph S126, in the lowest state of the search below, with U in = Pr 1.78 eV, cell repeated 2×1×1
Crystal: 70 atoms, lattice volume = 981.855 Å³
The response gave no U.

Mean energy of the shell's filled levels (eV), polymorph S126, and the U at which r²SCAN+U meets HSE06: U in + (HSE06 − at U in) / (at U in + 1 − at U in)
element  measured from                      HSE06  at U in  at U in + 1  U (eV)
Pr       the mean of the filled O p levels  2.083  2.104    1.751        1.84

U by element, polymorph S126. The U used comes from the state before the last search, as the mean over that element's sites, and the last column is how far it moves when recalculated in that search's lowest state
element  U used (eV)  from              change (eV)
Pr       1.78         matched to HSE06  0.06

Occupation-matrix control in r²SCAN+U, polymorph S126, Pr with 1 electrons on two of the cell's three Pr ions, over which the whole cell's energy is shared, while the others start as they last ended: 11 of 11 starts converged, and the lowest 10 end within 1 meV an ion of each other.
  
above lowest (eV an ion)  gap (eV)  moments (μB)
0.0000                    0.19      O |m| 0.00 to 0.11 Pr |m| 1.61 to 1.78

Occupation-matrix control in r²SCAN+U, polymorph S126, Pr with 2 electrons on one of the cell's three Pr ions, over which the whole cell's energy is shared, while the others start as they last ended: 38 of 38 starts converged, and the lowest 22 end within 1 meV an ion of each other.
  
above lowest (eV an ion)  gap (eV)  moments (μB)
0.0000                    0.19      O |m| 0.00 to 0.11 Pr |m| 1.61 to 1.78

The routes to the ground state at that U, polymorph S126. Each is named for its start, which the run is free to leave. The fillings tried have the nominal charge's count of electrons, or one within an electron of it. Where none of them beat the state that the search began with, an element's lowest filling is that state's
route                          E (eV)         gap (eV)  moments (μB)
lowest of all                  -79460.0       0.192     O |m| 0.00 to 0.11 Pr +1.65,+1.78,+1.61
each element's lowest filling  -79459.99994   0.193     O |m| 0.00 to 0.11 Pr +1.65,+1.78,+1.61
Our code's search              -79460.0       0.191     O |m| 0.00 to 0.11 Pr +1.65,+1.78,+1.61
U-ramping                      not converged            none

Unlike fillings after relaxation of the cell and atoms in r²SCAN+U+D4, polymorph S126. The spin orders are calculated on filling 1
state      atoms  volume (Å³ an atom)  space group  E (eV)        gap (eV)  moments (μB)
filling 1  35     14.142               P1           -79463.13041  0.216     O |m| 0.00 to 0.11 Pr +1.66,+1.80,+1.60
filling 2  35     14.149               P1           -79463.11242  0.165     O |m| 0.00 to 0.11 Pr +1.69,+1.80,+1.57
filling 3  35     14.122               P1           -79463.11375  0.292     O |m| 0.00 to 0.12 Pr +1.60,+1.85,+1.57

The same in HSE06+D4, polymorph S126
state      E (eV)        gap (eV)  moments (μB)
filling 1  -79318.11301  0.696     O |m| 0.00 to 0.12 Pr +1.62,+1.86,+1.52
filling 2  -79318.12199  0.714     Pr +1.86,+1.90,+1.16

The primitive cell to which the supercells and wavevectors below refer, and its spins, polymorph S126
a =   5.6017  -0.0200   0.0139  (Å; length 5.602)
b =  -0.1780   9.0989  -0.0683  (Å; length 9.101)
c =  -2.7336  -2.9271   9.7268  (Å; length 10.519)
element  fractional position   moment (μB)
Pr       0.5968 0.7240 0.1037  +1.66
Pr       0.0713 0.9900 0.0256  +1.80
Pr       0.7032 0.1487 0.2635  +1.60

Collinear spin orders in r²SCAN+U, polymorph S126, with the occupation matrices held (which in tests changed such energies by up to about a third): the lowest 14 of 32, each against parallel spins in its own supercell (rows of the matrix on the primitive cell)
supercell    spins   above parallel (meV a primitive cell)  gap (eV)
100/010/002  uuuddd  0.050                                  0.17
100/020/001  uudddu  0.055                                  0.18
100/011/002  uudddu  0.101                                  0.18
101/011/002  uudddu  16.842                                 0.28
110/020/001  uudddu  16.855                                 0.28
101/010/002  uuuddd  16.883                                 0.27
200/010/001  uuuddd  16.901                                 0.27
110/020/001  uddduu  42.963                                 0.23
101/011/002  uddduu  42.980                                 0.23
200/010/001  ududud  43.006                                 0.22
101/010/002  ududud  43.016                                 0.22
100/010/002  ududud  94.293                                 0.00
100/010/001  udu     94.318                                 0.00
100/011/002  uddduu  94.952                                 0.00

The order that is called the lowest from here on, polymorph S126
uuu in 100/010/001





Classical Monte Carlo on the fitted couplings, without anisotropy, polymorph S126. Those that aren't determined keep the damped fit's own values. The order parameter m is the root of the spins' share in their strongest wavevector, and the other columns are the largest cell's. χ is from the net moment's mean square with nothing subtracted, so in a cell with a net moment it grows with the cell
T (K)  m, 384 spins  m, 1080 spins  m, 3840 spins  C (k_B a spin)  χ (μB/T a spin)  net moment / saturation  wavevector
2      0.656         0.562          0.497          1.02            0.871            0.025                    0 0.5 0.5
5.87   0.521         0.455          0.342          1.08            1.02             0.047                    0 0.5 0.375
7.79   0.559         0.397          0.316          0.99            0.63             0.042                    0 0.5 0.375
10     0.438         0.452          0.311          1.05            0.489            0.042                    0 0.5 0.125
12.8   0.464         0.336          0.237          0.96            1.07             0.072                    0 0.4 0.125
17     0.421         0.322          0.212          1.15            0.415            0.049                    0 0.4 0.125
21     0.413         0.286          0.196          0.96            0.454            0.053                    0 0.5 0.125
27.8   0.391         0.258          0.158          0.92            0.364            0.059                    0 0.4 0.875

Peaks in that Monte Carlo, polymorph S126
spins  peak of m's variance (K)  maximum of smoothed C (K)  its height (k_B a spin)
384    3.44                      13.7                       1.10
1080   6.63                      5.47                       1.07
3840   3.21                      11.1                       1.12
peak of m's variance for 8 sets of couplings drawn from the fit's errors, each cooled through half as many temperatures, 384 spins (K): 11.28, 21.54, 7.82, 18.36, 12.99, 29.39, 33.79, 25.9
their standard deviation (K): 9.19
m at the lowest temperature (2 K), from the smallest cell to the largest: 0.656, 0.562, 0.497
the largest cell's strongest wavevector at the 1 temperatures below the peak: 0 0.5 0.5 at 1
its highest m there: 0.497, too low to establish an order with one wavevector
m stays large well above the peak of its variance, so that peak may lie below the temperature at which the order is lost

The lowest order after its own relaxation in r²SCAN+U+D4, polymorph S126
state         atoms  volume (Å³ an atom)  space group  E (eV)        gap (eV)  moments (μB)
lowest order  35     14.142               P1           -79463.13041  0.215     O |m| 0.00 to 0.11 Pr +1.66,+1.80,+1.60



Our DFT code, the run with spin–orbit coupling, polymorph S126. Fully relativistic potentials give this energy a zero of its own.
  R²SCAN+U gives a shell that isn't half full too little orbital moment, in an f shell by several times, so its orbital and total
  moments here are unreliable
Magnetization: |M| = 4.9612 μB,  M = (+4.9612, -0.0023, +0.0027) μB
E sigma→0 (E₀):  -79334.585902 eV
--- Hubbard shell moments (per corrected site; Tr N in electrons; μ in μ_B) ---
  shell 0 (Pr): Tr N=2.1146  μ_S=(+1.7162, -0.0009, -0.0004)  μ_L=(-0.3669, +0.0049, +0.0091)  μ=(+1.3494, +0.0040, +0.0088)
  shell 1 (Pr): Tr N=2.1685  μ_S=(+1.8545, +0.0002, +0.0006)  μ_L=(-0.3489, -0.0158, -0.0064)  μ=(+1.5056, -0.0156, -0.0058)
  shell 2 (Pr): Tr N=2.0839  μ_S=(+1.6665, -0.0011, -0.0000)  μ_L=(-0.3736, +0.0084, +0.0046)  μ=(+1.2929, +0.0073, +0.0046)

Our DFT code, high-frequency dielectric response in HSE06, polymorph S126
The run gave no tensor, so it sets no share of exact exchange, and the final method is HSE06+D4.

On the structure relaxed in HSE06+D4, polymorph S126 (35 atoms, P1, 13.898 Å³ an atom). The gaps are between the points of a coarse k-mesh, and so are upper limits
method and order        E (eV)        gap (eV)  net moment (μB)  moments (μB)
HSE06+D4, lowest order  -79318.59851  2.008     5.0              Pr +1.89,+1.91,+1.05

The lowest order's own cell after that relaxation, and its moments over 0.3 μB, polymorph S126
a =   5.5699  -0.0107  -0.0183  (Å; length 5.570)
b =  -0.1616   9.0889  -0.0423  (Å; length 9.090)
c =  -2.7786  -2.9026   9.6315  (Å; length 10.436)
element  fractional position   moment (μB)
Pr       0.6072 0.7170 0.1086  +1.89
Pr       0.0712 0.9841 0.0218  +1.91
Pr       0.7032 0.1381 0.2561  +1.05

Starting structure, polymorph S136, from a relaxation in r²SCAN+rVV10 that didn't meet its tolerances
atoms  volume (Å³ an atom)
35     13.715

Our DFT code, linear response in r²SCAN+U, polymorph S136, in a first state, with U in = Pr 4.0 eV, cell repeated 1×1×1
Crystal: 35 atoms, lattice volume = 480.012 Å³
Pr (atom 32 and its equivalents): n₀ = 2.1587, χ₀ = -0.2088 eV⁻¹, χ = -0.0880 eV⁻¹, U = 6.268 eV
Pr (atom 33 and its equivalents): n₀ = 2.0407, χ₀ = -0.4929 eV⁻¹, χ = -0.1202 eV⁻¹, U = 6.054 eV
Pr (atom 34 and its equivalents): n₀ = 2.1394, χ₀ = -0.2315 eV⁻¹, χ = -0.0924 eV⁻¹, U = 6.297 eV

Our DFT code, linear response in r²SCAN+U, polymorph S136, in the lowest state of an earlier search, with U in = Pr 6.21 eV, cell repeated 1×1×1
Crystal: 35 atoms, lattice volume = 480.012 Å³
Pr (atom 32 and its equivalents): n₀ = 2.1536, χ₀ = -0.0456 eV⁻¹, χ = -0.0410 eV⁻¹, U = 2.467 eV
Pr (atom 33 and its equivalents): n₀ = 2.0650, χ₀ = -0.1969 eV⁻¹, χ = -0.0909 eV⁻¹, U = 5.908 eV
Pr (atom 34 and its equivalents): n₀ = 2.1341, χ₀ = -0.0682 eV⁻¹, χ = -0.0527 eV⁻¹, U = 4.244 eV

Our DFT code, linear response in r²SCAN+U, polymorph S136, in the lowest state of an earlier search, with U in = Pr 4.21 eV, cell repeated 1×1×1
Crystal: 35 atoms, lattice volume = 480.012 Å³
Pr (atom 32 and its equivalents): n₀ = 2.1627, χ₀ = -0.1640 eV⁻¹, χ = -0.0813 eV⁻¹, U = 5.937 eV
Pr (atom 33 and its equivalents): n₀ = 2.0388, χ₀ = -0.4509 eV⁻¹, χ = -0.1181 eV⁻¹, U = 6.061 eV
Pr (atom 34 and its equivalents): n₀ = 2.1404, χ₀ = -0.2019 eV⁻¹, χ = -0.0882 eV⁻¹, U = 6.187 eV

Our DFT code, linear response in r²SCAN+U, polymorph S136, in the lowest state of the search below, with U in = Pr 6.06 eV, cell repeated 1×1×1
Crystal: 35 atoms, lattice volume = 480.012 Å³
Pr (atom 32 and its equivalents): n₀ = 2.1553, χ₀ = -0.0479 eV⁻¹, χ = -0.0425 eV⁻¹, U = 2.625 eV
Pr (atom 33 and its equivalents): n₀ = 2.0617, χ₀ = -0.2095 eV⁻¹, χ = -0.0933 eV⁻¹, U = 5.926 eV
Pr (atom 34 and its equivalents): n₀ = 2.1352, χ₀ = -0.0724 eV⁻¹, χ = -0.0547 eV⁻¹, U = 4.400 eV

U by element, polymorph S136. The U used comes from the state before the last search, as the mean over that element's sites, and the last column is how far it moves when recalculated in that search's lowest state.
  This polymorph's U lies far from those of the other polymorphs and may be wrong, which would also change the cells relaxed with
  it and their couplings
element  U used (eV)  from             change (eV)
Pr       6.06         linear response  -1.74

Occupation-matrix control in r²SCAN+U, polymorph S136, Pr with 2 electrons: 38 of 38 starts converged, and the lowest 24 end within 1 meV an ion of each other.
  
above lowest (eV an ion)  gap (eV)  moments (μB)
0.0000                    0.19      O |m| 0.00 to 0.14 Pr |m| 1.69 to 1.88

The routes to the ground state at that U, polymorph S136. Each is named for its start, which the run is free to leave. The fillings tried have the nominal charge's count of electrons, or one within an electron of it. Where none of them beat the state that the search began with, an element's lowest filling is that state's
route                          E (eV)         gap (eV)  moments (μB)
lowest of all                  -79457.2153    0.187     O |m| 0.00 to 0.15 Pr +1.88,+1.69,+1.86
each element's lowest filling  -79457.2153    0.187     O |m| 0.00 to 0.15 Pr +1.88,+1.69,+1.86
Our code's search              -79457.21517   0.189     O |m| 0.00 to 0.14 Pr +1.88,+1.69,+1.86
U-ramping                      not converged            none

Unlike fillings after relaxation of the cell and atoms in r²SCAN+U+D4, polymorph S136. The spin orders are calculated on filling 1
state                      atoms  volume (Å³ an atom)  space group  E (eV)        gap (eV)  moments (μB)
filling 1 (stopped short)  35     14.049               P1           -79460.9042   0.664     O |m| 0.00 to 0.31 Pr +1.90,+1.82,+1.90
filling 2 (stopped short)  35     13.715               P1           -79460.23296  0.131     O |m| 0.00 to 0.13 Pr +1.88,+1.70,+1.86

The primitive cell to which the supercells and wavevectors below refer, and its spins, polymorph S136
a =   6.8100   0.0225  -0.0215  (Å; length 6.810)
b =  -0.0494   7.3798  -0.0167  (Å; length 7.380)
c =  -1.5443  -2.7376   9.7948  (Å; length 10.287)
element  fractional position   moment (μB)
O        0.5909 0.9944 0.0662  -0.26
Pr       0.4157 0.4509 0.5238  +1.90
Pr       0.4908 0.8076 0.8317  +1.82
Pr       0.5087 0.3369 0.8571  +1.90

Collinear spin orders in r²SCAN+U, polymorph S136, with the occupation matrices held (which in tests changed such energies by up to about a third), with each oxygen molecule as one spin at its centre: the lowest 14 of 32, each against parallel spins in its own supercell (rows of the matrix on the primitive cell)
supercell    spins     above parallel (meV a primitive cell)  gap (eV)
100/010/001  uddd      -109.251                               0.67
100/010/002  uuuudddd  -109.204                               0.67
100/010/002  uduududd  -108.161                               0.69
100/010/001  uudd      -108.147                               0.68
110/020/001  udduduud  -107.974                               0.75
101/011/002  uuuddddu  -107.970                               0.74
110/020/001  uududdud  -106.885                               0.75
101/011/002  ududdudu  -106.880                               0.75
110/020/001  udddduuu  -98.296                                0.74
100/010/001  uddu      -97.366                                0.74
100/010/002  uuuddddu  -97.340                                0.74
101/011/002  uduududd  -97.329                                0.74
110/020/001  uudddduu  -97.312                                0.75
100/010/002  ududdudu  -96.137                                0.75

The order that is called the lowest from here on, polymorph S136
uddd in 100/010/001

Heisenberg fit, E = −Σ J s·s′ over pairs of unit spins within 7.0 Å, polymorph S136: 32 orders, rms energy 73.506 meV, rms miss of an order that is left out 0.051 meV
pair   distance (Å)  pairs a cell  J (meV)  error (meV)
O–O    6.81–6.81     1             0.040    0.019
O–Pr   2.58–2.58     1             -47.820  0.013
O–Pr   3.16–3.16     1             -6.210   0.013
O–Pr   5.09–5.09     1             -0.004   0.014
O–Pr   5.27–5.27     1             -0.246   0.013
O–Pr   6.09–6.09     1             -0.302   0.013
O–Pr   6.42–6.42     1             -0.004   0.013
O–Pr   6.73–6.73     1             -0.032   0.013
Pr–Pr  3.50–3.50     1             0.241    0.012
Pr–Pr  3.55–3.55     1             0.326    0.012
Pr–Pr  3.71–3.71     1             -0.031   0.013
Pr–Pr  3.84–3.84     1             -0.809   0.012
Pr–Pr  6.36–6.36     1             -0.002   0.012
Pr–Pr  6.50–6.50     1             -0.003   0.012
Pr–Pr  6.81–6.81     4             0.003    0.006

Our DFT code, HSE06, polymorph S136, the lowest order, run in supercell 100/010/002
Crystal: 70 atoms, lattice volume = 983.410 Å³
Magnetization: -10.0000 μB (278.0000 up, 288.0000 down)
Absolute magnetization: 13.9229 μB (∫|ρ↑−ρ↓|, with the PAW one-centre terms)
E sigma→0 (E₀):  -158620.681634 eV

Our DFT code, HSE06, polymorph S136, a rival (uuuudddd in 100/010/002), run in supercell 100/010/002
Crystal: 70 atoms, lattice volume = 983.410 Å³
Magnetization: 0.0000 μB (283.0000 up, 283.0000 down)
Absolute magnetization: 13.9200 μB (∫|ρ↑−ρ↓|, with the PAW one-centre terms)
E sigma→0 (E₀):  -158620.681588 eV

That rival above the lowest order, polymorph S136. It is the closest among the orders that fit one supercell with the lowest, kept their moments before the hybrid and differ from it in the fitted pairs' alignments. The hybrid's difference is rounded to a hundredth of a meV
functional  meV a primitive cell
r²SCAN+U    0.047
HSE06       0.020



The lowest order after its own relaxation in r²SCAN+U+D4, polymorph S136
state         atoms  volume (Å³ an atom)  space group  E (eV)        gap (eV)  moments (μB)
lowest order  35     14.041               P1           -79460.93154  0.747     O |m| 0.00 to 0.32 Pr -1.90,-1.85,-1.90



Our DFT code, the run with spin–orbit coupling, polymorph S136. Fully relativistic potentials give this energy a zero of its own.
  R²SCAN+U gives a shell that isn't half full too little orbital moment, in an f shell by several times, so its orbital and total
  moments here are unreliable
Magnetization: |M| = 4.9606 μB,  M = (-4.9606, -0.0018, -0.0020) μB
E sigma→0 (E₀):  -79332.369977 eV
--- Hubbard shell moments (per corrected site; Tr N in electrons; μ in μ_B) ---
  shell 0 (Pr): Tr N=2.1471  μ_S=(-1.9612, +0.0000, -0.0002)  μ_L=(+0.4352, -0.0030, +0.0039)  μ=(-1.5260, -0.0029, +0.0037)
  shell 1 (Pr): Tr N=2.1454  μ_S=(-1.9436, -0.0008, -0.0006)  μ_L=(+0.4214, +0.0137, +0.0113)  μ=(-1.5221, +0.0129, +0.0107)
  shell 2 (Pr): Tr N=2.1390  μ_S=(-1.9573, -0.0009, -0.0015)  μ_L=(+0.4171, +0.0221, +0.0167)  μ=(-1.5401, +0.0212, +0.0152)

Our DFT code, high-frequency dielectric response in HSE06, polymorph S136
The run left the spins that it started with, so it sets no share of exact exchange, and the final method is HSE06+D4.

On the structure relaxed in HSE06+D4, polymorph S136 (35 atoms, P1, 13.656 Å³ an atom). The gaps are between the points of a coarse k-mesh, and so are upper limits
method and order        E (eV)        gap (eV)  net moment (μB)  moments (μB)
HSE06+D4, lowest order  -79318.48068  2.257     -5.0             Pr -1.90,-1.05,-1.91
runs in which some moments turned over or changed size, to under a third, and which so ended in another state than they started in: that relaxation

The lowest order's own cell after that relaxation, and its moments over 0.3 μB, polymorph S136. Some moments turned over or were lost in that relaxation, so this is no longer the lowest order
a =   6.7794  -0.0164  -0.0073  (Å; length 6.779)
b =  -0.0907   7.2613   0.0208  (Å; length 7.262)
c =  -1.5022  -2.6354   9.7033  (Å; length 10.166)
element  fractional position   moment (μB)
Pr       0.4124 0.4497 0.5251  -1.90
Pr       0.4986 0.8092 0.8327  -1.05
Pr       0.5081 0.3305 0.8634  -1.91

Our DFT code, HSE06+D4, polymorph S136: the lowest order once more, with slower mixing and whole bands filled, since none of the final hybrid runs ended in it. It is on the structure that r²SCAN+U+D4 relaxed, at 500 eV and on a 2×2×2 k-mesh
Crystal: 35 atoms, lattice volume = 491.443 Å³
Magnetization: -5.0000 μB (139.0000 up, 144.0000 down)
Absolute magnetization: 7.0938 μB (∫|ρ↑−ρ↓|, with the PAW one-centre terms)
E sigma→0 (E₀):  -79317.685931 eV
gap on that mesh (eV): 1.400
element  moment in r²SCAN+U (μB)  in HSE06 (μB)
O        +0.32                    +0.31
Pr       -1.90                    -1.91
Pr       -1.85                    -1.80
Pr       -1.90                    -1.89

Starting structure, polymorph S60, from a relaxation in r²SCAN+rVV10 that didn't meet its tolerances
atoms  volume (Å³ an atom)
35     14.237

Our DFT code, linear response in r²SCAN+U, polymorph S60, in a first state, with U in = Pr 4.0 eV, cell repeated 2×1×1
Crystal: 70 atoms, lattice volume = 996.603 Å³
The response gave no U.

Mean energy of the shell's filled levels (eV), polymorph S60, and the U at which r²SCAN+U meets HSE06: U in + (HSE06 − at U in) / (at U in + 1 − at U in)
element  measured from                      HSE06  at U in  at U in + 1  U (eV)
Pr       the mean of the filled O p levels  2.051  1.178    0.837        1.44

Our DFT code, linear response in r²SCAN+U, polymorph S60, in the lowest state of an earlier search, with U in = Pr 1.44 eV, cell repeated 2×1×1
Crystal: 70 atoms, lattice volume = 996.603 Å³
Pr (atom 32 and its equivalents): n₀ = 2.1951, χ₀ = -0.5944 eV⁻¹, χ = -0.1171 eV⁻¹, U = 6.350 eV
Pr (atom 33 and its equivalents): n₀ = 2.0561, χ₀ = -1.0460 eV⁻¹, χ = -0.1393 eV⁻¹, U = 5.621 eV
Pr (atom 34 and its equivalents): n₀ = 2.2018, χ₀ = -0.8958 eV⁻¹, χ = -0.1204 eV⁻¹, U = 6.757 eV

Our DFT code, linear response in r²SCAN+U, polymorph S60, in the lowest state of an earlier search, with U in = Pr 6.24 eV, cell repeated 2×1×1
Crystal: 70 atoms, lattice volume = 996.603 Å³
Pr (atom 32 and its equivalents): n₀ = 2.1468, χ₀ = -0.0562 eV⁻¹, χ = -0.0475 eV⁻¹, U = 3.214 eV
Pr (atom 33 and its equivalents): n₀ = 2.0075, χ₀ = -0.3778 eV⁻¹, χ = -0.1084 eV⁻¹, U = 6.562 eV
Pr (atom 34 and its equivalents): n₀ = 2.1550, χ₀ = -0.0495 eV⁻¹, χ = -0.0436 eV⁻¹, U = 2.737 eV

Our DFT code, linear response in r²SCAN+U, polymorph S60, in the lowest state of the search below, with U in = Pr 4.17 eV, cell repeated 2×1×1
Crystal: 70 atoms, lattice volume = 996.603 Å³
Pr (atom 32 and its equivalents): n₀ = 2.1724, χ₀ = -0.1135 eV⁻¹, χ = -0.0724 eV⁻¹, U = 4.768 eV
Pr (atom 33 and its equivalents): n₀ = 1.9385, χ₀ = -0.5691 eV⁻¹, χ = -0.1341 eV⁻¹, U = 5.631 eV
Pr (atom 34 and its equivalents): n₀ = 2.1853, χ₀ = -0.0925 eV⁻¹, χ = -0.0660 eV⁻¹, U = 4.173 eV

U by element, polymorph S60. The U used comes from the state before the last search, as the mean over that element's sites, and the last column is how far it moves when recalculated in that search's lowest state
element  U used (eV)  from             change (eV)
Pr       4.17         linear response  0.69

Occupation-matrix control in r²SCAN+U, polymorph S60, Pr with 2 electrons on two of the cell's three Pr ions, over which the whole cell's energy is shared, while the others start as they last ended: 38 of 38 starts converged, and the lowest 15 end within 1 meV an ion of each other.
  
above lowest (eV an ion)  gap (eV)  moments (μB)
0.0000                    0.31      O |m| 0.00 to 0.12 Pr |m| 1.40 to 1.87

Occupation-matrix control in r²SCAN+U, polymorph S60, Pr with 1 electrons on one of the cell's three Pr ions, over which the whole cell's energy is shared, while the others start as they last ended: 11 of 11 starts converged (its two orbital bases give 11 distinct high-spin fillings), and the lowest 10 are listed.
  
start                above lowest (eV an ion)  gap (eV)  moments (μB)
↑ x(y2-z2), ↓ none   0.0000                    0.31      O |m| 0.00 to 0.12 Pr |m| 1.40 to 1.87
↑ y(z2-x2), ↓ none   0.0000                    0.31      O |m| 0.00 to 0.12 Pr |m| 1.40 to 1.87
↑ z3, ↓ none         0.0000                    0.31      O |m| 0.00 to 0.12 Pr |m| 1.40 to 1.87
↑ xz2, ↓ none        0.0000                    0.31      O |m| 0.00 to 0.12 Pr |m| 1.40 to 1.87
↑ y(3x2-y2), ↓ none  0.0000                    0.31      O |m| 0.00 to 0.12 Pr |m| 1.40 to 1.87
↑ x3, ↓ none         0.0000                    0.31      O |m| 0.00 to 0.12 Pr |m| 1.40 to 1.87
↑ y3, ↓ none         0.0000                    0.31      O |m| 0.00 to 0.12 Pr |m| 1.40 to 1.87
↑ xyz, ↓ none        0.0003                    0.31      O |m| 0.00 to 0.12 Pr |m| 1.40 to 1.87
↑ z(x2-y2), ↓ none   0.1100                    0.21      O |m| 0.00 to 0.12 Pr |m| 1.41 to 1.87
↑ x(x2-3y2), ↓ none  0.1135                    0.20      O |m| 0.00 to 0.14 Pr |m| 1.48 to 1.86

The routes to the ground state at that U, polymorph S60. Each is named for its start, which the run is free to leave. The fillings tried have the nominal charge's count of electrons, or one within an electron of it. Where none of them beat the state that the search began with, an element's lowest filling is that state's
route                          E (eV)         gap (eV)  moments (μB)
lowest of all                  -79458.28958   0.308     O |m| 0.00 to 0.12 Pr +1.85,+1.40,+1.87
each element's lowest filling  -79458.28954   0.305     O |m| 0.00 to 0.12 Pr +1.85,+1.40,+1.87
Our code's search              -79458.28958   0.308     O |m| 0.00 to 0.12 Pr +1.85,+1.40,+1.87
U-ramping                      not converged            none

Unlike fillings after relaxation of the cell and atoms in r²SCAN+U+D4, polymorph S60. The spin orders are calculated on filling 2
state      atoms  volume (Å³ an atom)  space group  E (eV)        gap (eV)  moments (μB)
filling 1  35     14.337               P1           -79461.48088  0.848     O |m| 0.00 to 0.14 Pr +1.89,+1.28,+1.90
filling 2  35     14.334               P1           -79461.4818   0.848     O |m| 0.00 to 0.15 Pr +1.89,+1.28,+1.90
filling 3  35     14.334               P1           -79461.4818   0.848     O |m| 0.00 to 0.15 Pr +1.89,+1.28,+1.90

The primitive cell to which the supercells and wavevectors below refer, and its spins, polymorph S60
a =   5.6352   0.0180   0.0127  (Å; length 5.635)
b =   0.6582   8.5668  -0.0000  (Å; length 8.592)
c =   2.6118   3.2067  10.3998  (Å; length 11.192)
element  fractional position   moment (μB)
Pr       0.4801 0.7780 0.8544  +1.89
Pr       0.0173 0.5367 0.8017  +1.28
Pr       0.6555 0.6530 0.5346  +1.90

Collinear spin orders in r²SCAN+U, polymorph S60, with the occupation matrices held (which in tests changed such energies by up to about a third): the lowest 14 of 31, each against parallel spins in its own supercell (rows of the matrix on the primitive cell)
supercell    spins   above parallel (meV a primitive cell)  gap (eV)
100/010/002  uuuddd  0.012                                  0.81
100/020/001  uuuddd  0.081                                  0.83
100/011/002  uuuddd  0.094                                  0.83
100/010/002  uudddu  4.053                                  0.81
100/010/001  uud     4.062                                  0.80
100/011/002  uudddu  4.118                                  0.83
100/020/001  uudddu  4.130                                  0.83
110/020/001  ududud  7.763                                  0.87
101/011/002  ududud  7.787                                  0.89
200/010/001  ududud  7.789                                  0.87
101/010/002  ududud  7.811                                  0.88
101/011/002  uddduu  7.938                                  0.89
110/020/001  uddduu  7.954                                  0.87
101/010/002  uddduu  7.973                                  0.88

The order that is called the lowest from here on, polymorph S60
uuu in 100/010/001

Heisenberg fit, E = −Σ J s·s′ over pairs of unit spins within 8.25 Å, polymorph S60: 31 orders, rms energy 11.413 meV, rms miss of an order that is left out 0.016 meV
pair   distance (Å)  pairs a cell  J (meV)         error (meV)
Pr–Pr  3.56–3.56     1             4.616           0.002
Pr–Pr  3.71–3.71     1             3.301           0.002
Pr–Pr  3.85–3.85     1             0.977           0.002
Pr–Pr  3.93–3.93     1             0.079           0.002
Pr–Pr  4.07–4.07     1             0.989           0.002
Pr–Pr  5.64–5.64     3             -0.132          0.001
Pr–Pr  6.73–6.73     1             0.028           0.002
Pr–Pr  6.82–6.82     1             -0.011          0.044
Pr–Pr  6.92–6.92     1             not determined
Pr–Pr  7.21–7.21     1             0.007           0.002
Pr–Pr  7.31–7.31     1             0.004           0.002
Pr–Pr  7.65–7.65     1             0.001           0.002
Pr–Pr  7.73–7.73     1             0.001           0.002

Our DFT code, HSE06, polymorph S60, the lowest order, run in supercell 100/010/002
Crystal: 70 atoms, lattice volume = 1003.351 Å³
Magnetization: 10.0000 μB (288.0000 up, 278.0000 down)
Absolute magnetization: 10.9547 μB (∫|ρ↑−ρ↓|, with the PAW one-centre terms)
E sigma→0 (E₀):  -158622.543820 eV

Our DFT code, HSE06, polymorph S60, a rival (uuuddd in 100/010/002), run in supercell 100/010/002
Crystal: 70 atoms, lattice volume = 1003.351 Å³
Magnetization: 0.0000 μB (283.0000 up, 283.0000 down)
Absolute magnetization: 10.9541 μB (∫|ρ↑−ρ↓|, with the PAW one-centre terms)
E sigma→0 (E₀):  -158622.543813 eV

That rival above the lowest order, polymorph S60. It is the closest among the orders that fit one supercell with the lowest, kept their moments before the hybrid and differ from it in the fitted pairs' alignments. The hybrid's difference is rounded to a hundredth of a meV
functional  meV a primitive cell
r²SCAN+U    0.012
HSE06       0.000

Classical Monte Carlo on the fitted couplings, without anisotropy, polymorph S60. Those that aren't determined keep the damped fit's own values. The order parameter m is the root of the spins' share in their strongest wavevector, and the other columns are the largest cell's. χ is from the net moment's mean square with nothing subtracted, so in a cell with a net moment it grows with the cell
T (K)  m, 384 spins  m, 1440 spins  m, 3840 spins  C (k_B a spin)  χ (μB/T a spin)  net moment / saturation  wavevector
0.788  0.652         0.718          0.608          0.94            1.15e+03         0.607                    0 0 0
1.04   0.621         0.593          0.519          1.09            616              0.512                    0 0 0
1.39   0.541         0.541          0.441          1.02            232              0.358                    0 0 0.125
1.84   0.593         0.416          0.447          1.12            16.1             0.105                    0 0 0.125
2.28   0.516         0.343          0.339          1.15            13.9             0.109                    0 0 0.375
3.02   0.483         0.340          0.296          0.98            7.21             0.089                    0 0 0.375
4.01   0.416         0.275          0.232          0.88            15.1             0.149                    0 0 0.25
5      0.398         0.261          0.190          0.95            6.17             0.103                    0 0 0.125

Peaks in that Monte Carlo, polymorph S60
spins  peak of m's variance (K)  maximum of smoothed C (K)  its height (k_B a spin)
384    2.06                      4.3                        1.13
1440   1.52                      1.49                       1.11
3840   2.41                      2.62                       1.10
peak of m's variance for 8 sets of couplings drawn from the fit's errors, each cooled through half as many temperatures, 384 spins (K): 0.91, 1.39, 0.91, 1.85, 1.88, 0.92, 0.92, 1.39
their standard deviation (K): 0.42
m at the lowest temperature (0.788 K), from the smallest cell to the largest: 0.652, 0.718, 0.608
the largest cell's strongest wavevector at the 17 temperatures below the peak: 0 0 0.125 at 10; 0 0 0 at 4; 0 0 0.25 at 2; 0 0 0.375 at 1
its highest m there: 0.608, too low to establish an order with one wavevector

The lowest order after its own relaxation in r²SCAN+U+D4, polymorph S60
state         atoms  volume (Å³ an atom)  space group  E (eV)        gap (eV)  moments (μB)
lowest order  35     14.334               P1           -79461.48179  0.849     O |m| 0.00 to 0.15 Pr +1.89,+1.28,+1.90



Our DFT code, the run with spin–orbit coupling, polymorph S60. Fully relativistic potentials give this energy a zero of its own.
  R²SCAN+U gives a shell that isn't half full too little orbital moment, in an f shell by several times, so its orbital and total
  moments here are unreliable
Magnetization: |M| = 4.9635 μB,  M = (+4.9635, -0.0005, -0.0008) μB
E sigma→0 (E₀):  -79332.995134 eV
--- Hubbard shell moments (per corrected site; Tr N in electrons; μ in μ_B) ---
  shell 0 (Pr): Tr N=2.1780  μ_S=(+1.9567, +0.0014, -0.0001)  μ_L=(-0.3658, -0.0374, -0.0045)  μ=(+1.5909, -0.0359, -0.0046)
  shell 1 (Pr): Tr N=1.9088  μ_S=(+1.3652, +0.0007, +0.0006)  μ_L=(-0.2902, +0.0037, -0.0466)  μ=(+1.0750, +0.0044, -0.0459)
  shell 2 (Pr): Tr N=2.1827  μ_S=(+1.9568, -0.0019, +0.0001)  μ_L=(-0.3985, +0.0310, +0.0000)  μ=(+1.5584, +0.0291, +0.0001)

Our DFT code, high-frequency dielectric response in HSE06, polymorph S60
The run gave no tensor, so it sets no share of exact exchange, and the final method is HSE06+D4.

On the structure relaxed in HSE06+D4, polymorph S60 (35 atoms, P1, 14.076 Å³ an atom). The gaps are between the points of a coarse k-mesh, and so are upper limits
method and order        E (eV)        gap (eV)  net moment (μB)  moments (μB)
HSE06+D4, lowest order  -79318.69408  2.32      5.0              Pr +1.89,+1.06,+1.89

The lowest order's own cell after that relaxation, and its moments over 0.3 μB, polymorph S60
a =   5.5964   0.0269  -0.0016  (Å; length 5.596)
b =   0.6674   8.4935  -0.0038  (Å; length 8.520)
c =   2.5725   3.1804  10.3665  (Å; length 11.144)
element  fractional position   moment (μB)
Pr       0.4832 0.7797 0.8503  +1.89
Pr       0.0245 0.5344 0.8000  +1.06
Pr       0.6535 0.6528 0.5368  +1.89
